# A search for the easiest hydrolysis for S8: Bi3SbW3I32

Its self-consistent runs, the preliminary ones and those for corrections included. Energies and band edges depend on the cutoff and k-points, and different programs and functionals share no zero
| Program | Functional | Cutoff (eV) | Cell | Å³/atom | k-points | Energy (eV) | Pressure (GPa) | Largest force (eV/Å) |
| --- | --- | --- | --- | --- | --- | --- | --- | --- |
| VASP | r2scan+rvv10 (spin) | 500 | Bi2I6 | 45.795 | 4 | −265.84013 |  | 0.0182 |
| VASP | r2scan+rvv10 | 600 | Bi2I6 | 43.765 | 4 | −265.86075 | 0.008 | 0.0014 |
| VASP | r2scan+rvv10 | 600 | Bi2I6 | 43.765 | 14 | −265.89351 | −0.075 | 0.0203 |
| VASP | r2scan+rvv10 (spin) | 500 | Sb2I6 | 43.775 | 4 | −199.60523 |  | 0.0368 |
| VASP | r2scan+rvv10 | 600 | Sb2I6 | 41.513 | 4 | −199.65513 | −0.008 | 0.0023 |
| VASP | r2scan+rvv10 | 600 | Sb2I6 | 41.513 | 14 | −199.65656 | −0.012 | 0.0052 |
| VASP | r2scan+rvv10 (spin) | 500 | I28W12 | 39.461 | 3 | −1326.93470 |  | 0.1435 |
| VASP | r2scan+rvv10 | 600 | I28W12 | 35.588 | 2 | −1327.48068 | 0.031 | 0.0164 |
| VASP | r2scan+rvv10 | 600 | I28W12 | 35.570 | 3 | −1327.52209 | 0.028 | 0.0330 |
| VASP | r2scan+rvv10 (spin) | 500 | I28W12 | 35.570 | 3 | −1327.39519 |  | 0.0319 |
| VASP | r2scan+rvv10 | 500 | I28W12 | 35.570 | 3 | −1327.39520 |  | 0.0326 |
| VASP | r2scan+rvv10 | 600 | I28W12 | 35.570 | 8 | −1327.53873 | 0.008 | 0.0524 |
| VASP | r2scan+rvv10 | 600 | O1H2 | 650.000 | 1 | −15.06426 | −0.002 | 0.0012 |
| VASP | r2scan+rvv10 | 600 | H1I1 | 975.000 | 1 | −27.42245 | 0.003 | 0.0047 |
| VASP | r2scan+rvv10 | 600 | H1I1 | 975.000 | 1 | −27.42405 | −0.000 | 0.0124 |
| VASP | r2scan+rvv10 (spin) | 500 | W1O1I4 | 30.865 | 8 | −160.08332 |  | 0.0312 |
| VASP | r2scan+rvv10 | 600 | W1O1I4 | 31.094 | 11 | −160.14688 | −0.007 | 0.0017 |
| VASP | r2scan+rvv10 (spin) | 500 | W1O1I4 | 31.094 | 15 | −160.13948 |  | 0.0141 |
| VASP | r2scan+rvv10 | 500 | W1O1I4 | 31.094 | 15 | −160.13947 |  | 0.0141 |
| VASP | r2scan+rvv10 (spin) | 500 | W2O2I8 | 31.094 | 26 | −320.28112 |  | 0.0068 |
| VASP | r2scan+rvv10 | 500 | W1O1I4 | 31.094 | 21 | −160.14009 |  | 0.0070 |
| VASP | r2scan+rvv10 (spin) | 500 | W2O2I8 | 31.094 | 12 | −320.27807 |  | 0.0063 |
| VASP | r2scan+rvv10 | 500 | W1O1I4 | 31.094 | 17 | −160.14125 |  | 0.0057 |
| VASP | r2scan+rvv10 | 600 | W1O1I4 | 31.094 | 53 | −160.15803 | −0.025 | 0.0114 |
| VASP | r2scan+rvv10 (spin) | 500 | Bi1I6Sb1 | 44.889 | 7 | −232.70914 |  | 0.0393 |
| VASP | r2scan+rvv10 | 600 | Bi1I6Sb1 | 42.667 | 6 | −232.76162 | 0.016 | 0.0069 |
| VASP | r2scan+rvv10 | 600 | Bi1I6Sb1 | 42.667 | 24 | −232.75521 | 0.008 | 0.0222 |
